# The study of a defect in HSE06 for S7: PoGeO3

Its other runs
| Program | Run | Functional | Cutoff or basis | Atoms | k-mesh | Charge | Energy (eV) | Levels round the gap (eV) |
| --- | --- | --- | --- | --- | --- | --- | --- | --- |
| VASP | supercell | pbesol | 420 eV | 80 | one point |  | −486.07172 | 5.279 5.398 6.262 6.865 |
| VASP | supercell | pbesol | 420 eV | 80 | one point | +1 | −489.13891 | 5.297 5.425 6.258 6.869 |
| VASP | supercell | pbesol | 420 eV | 80 | one point | +1 | −489.10743 | 5.280 5.415 6.247 6.849 |
| VASP | supercell | pbesol | 420 eV | 80 | one point | +1 | −489.80296 | 5.281 5.411 6.239 6.824 |
| VASP | supercell | pbesol | 420 eV | 80 | one point | -1 | −477.34307 | 5.407 6.220 6.832 6.918 |
| VASP | supercell | pbesol | 420 eV | 80 | one point | -1 | −477.34148 | 5.410 6.223 6.834 6.920 |
| VASP | supercell | pbesol | 420 eV | 80 | one point | -1 | −477.34322 | 5.408 6.221 6.833 6.920 |
| VASP | supercell | pbesol | 420 eV | 80 | one point | -1 | −477.34250 | 5.409 6.222 6.834 6.919 |
| VASP | supercell | pbesol | 420 eV | 80 | one point | -1 | −477.34272 | 5.408 6.222 6.834 6.920 |
| VASP | supercell | pbesol | 420 eV | 80 | one point |  | −483.58408 | 5.396 6.193 6.808 6.882; 5.269 5.423 6.261 6.852 |
| VASP | supercell | pbesol | 420 eV | 80 | one point |  | −483.58548 | 5.396 6.195 6.808 6.883; 5.271 5.423 6.263 6.851 |
| VASP | supercell | r2scan+rvv10 | 420 eV | 80 | one point |  | −1551.14921 | 5.072 5.226 6.302 6.901 |
| VASP | supercell | r2scan+rvv10 | 420 eV | 80 | one point | +1 | −1555.32010 | 5.078 5.240 6.269 6.860 |
| VASP | supercell | hse06 | 420 eV | 80 | one point | +1 | −580.99511 | 4.739 4.917 6.387 7.007 |
| VASP | supercell | hse06 | 420 eV | 80 | one point |  | −577.52377 | 4.726 4.897 6.415 7.045 |
| VASP | supercell | hse06 | 420 eV | 80 | one point |  | −574.77801 | 4.889 6.064 6.937 6.992; 4.726 4.934 6.453 7.057 |
